# A molecule's splitting by DFT for F2-1: TiSi3PbSe9

Its self-consistent runs, the preliminary ones and those for corrections included. Energies and band edges depend on the cutoff and k-points, and different programs and functionals share no zero. A gap that is reported also takes in k-points off these meshes
| Program | Functional | Cutoff (eV) | Cell | Å³/atom | k-points | Energy (eV) | Band edges on its mesh (eV) | Pressure (GPa) | Largest force (eV/Å) |
| --- | --- | --- | --- | --- | --- | --- | --- | --- | --- |
| Our DFT code | r2scan | 500 | Pb4Ti4Si12Se36 | 26.591 | 5 | −262618.95683 | 6.0230 6.8772 | 0.674 | 0.0583 |
| Our DFT code | r2scan | 500 | Pb4Ti4Si12Se36 | 28.066 | 10 | −262619.16258 | 5.3009 6.2417 | 0.001 | 0.0028 |
| Our DFT code | r2scan | 500 | Pb4Ti4Si12Se36 | 28.066 | 20 | −262619.16162 | 5.3009 6.2440 | 0.001 | 0.0026 |
| Our DFT code | r2scan | 500 | Pb4Ti4Si12Se36 | 28.066 | 14 | −262619.16147 | 5.3009 6.2432 | 0.002 | 0.0026 |
| Our DFT code | r2scan | 500 | Se36Pb4Si12Ti4 | 57.341 | 6 | −262618.29052 | −0.1957 0.7521 | −0.027 | 0.0080 |
| Our DFT code | r2scan | 500 | O1H2 | 650.000 | 1 | −600.36901 | −7.5530 −0.3188 | −0.000 | 0.0027 |
| Our DFT code | r2scan | 500 | Se36Pb4Si12Ti4O1H2 | 54.425 | 2 | −263217.49891 | −0.1307 0.8397 | −0.006 | 0.3150 |
| Our DFT code | r2scan | 500 | Se36Pb4Si12Ti4 | 57.341 | 2 | −262618.27384 | −0.1949 0.7582 | −0.027 | 0.0243 |
| Our DFT code | r2scan | 500 | Se36Pb4Si12Ti4O1H2 | 54.425 | 2 | −263217.37129 | −0.3122 0.6292 | 0.017 | 0.4333 |
| Our DFT code | r2scan | 500 | Se36Pb4Si12Ti4O1H2 | 54.425 | 2 | −263217.30712 | 0.1011 0.9296 | 0.004 | 0.3724 |
| Our DFT code | r2scan | 500 | Se36Pb4Si12Ti4O1H2 | 54.425 | 2 | −263217.33703 | −0.2239 0.7396 | 0.027 | 0.4403 |
| Our DFT code | r2scan | 500 | Se36Pb4Si12Ti4O1H2 | 54.425 | 2 | −263217.50969 | −0.1137 0.8579 | 0.005 | 0.2859 |
| Our DFT code | r2scan | 500 | Se36Pb4Si12Ti4O1H2 | 54.425 | 2 | −263217.51848 | −0.1114 0.8570 | 0.014 | 0.2940 |
| Our DFT code | r2scan | 500 | Se36Pb4Si12Ti4O1H2 | 54.425 | 2 | −263217.57210 | −0.1342 0.8268 | −0.001 | 0.3021 |
| Our DFT code | r2scan | 500 | Se36Pb4Si12Ti4O1H2 | 54.425 | 2 | −263217.59344 | −0.1401 0.8179 | −0.006 | 0.3122 |
| Our DFT code | r2scan | 500 | Se36Pb4Si12Ti4O1H2 | 54.425 | 2 | −263217.60261 | −0.1748 0.7826 | −0.012 | 0.3020 |
| Our DFT code | r2scan | 500 | Se36Pb4Si12Ti4O1H2 | 54.425 | 2 | −263217.60179 | −0.1897 0.7657 | −0.004 | 0.2675 |
| Our DFT code | r2scan | 500 | Se36Pb4Si12Ti4O1H2 | 54.425 | 2 | −263218.76210 | −0.0905 0.8622 | −0.033 | 0.2181 |
| Our DFT code | r2scan | 500 | Se36Pb4Si12Ti4O1H2 | 54.425 | 2 | −263218.79429 | −0.0716 0.8841 | −0.047 | 0.1352 |
| Our DFT code | r2scan | 500 | Se36Pb4Si12Ti4O1H2 | 54.425 | 2 | −263218.82842 | −0.0580 0.8984 | −0.051 | 0.1621 |
| Our DFT code | r2scan | 500 | Se36Pb4Si12Ti4O1H2 | 54.425 | 2 | −263218.86693 | −0.0457 0.9110 | −0.050 | 0.1743 |
| Our DFT code | r2scan | 500 | Se36Pb4Si12Ti4O1H2 | 54.425 | 2 | −263218.90186 | −0.0412 0.9155 | −0.045 | 0.1778 |
| Our DFT code | r2scan | 500 | Se36Pb4Si12Ti4O1H2 | 54.425 | 2 | −263218.92739 | −0.0392 0.9168 | −0.035 | 0.1394 |
| Our DFT code | r2scan | 500 | Se36Pb4Si12Ti4O1H2 | 54.425 | 2 | −263218.94046 | −0.0447 0.9107 | −0.027 | 0.1382 |
| Our DFT code | r2scan | 500 | Se36Pb4Si12Ti4O1H2 | 54.425 | 2 | −263218.95101 | −0.0517 0.9033 | −0.025 | 0.0989 |
| Our DFT code | r2scan | 500 | Se36Pb4Si12Ti4O1H2 | 54.425 | 2 | −263218.96008 | −0.0589 0.8963 | −0.023 | 0.1465 |
| Our DFT code | r2scan | 500 | Se36Pb4Si12Ti4O1H2 | 54.425 | 2 | −263218.96689 | −0.0689 0.8864 | −0.025 | 0.2004 |
| Our DFT code | r2scan | 500 | Se36Pb4Si12Ti4O1H2 | 54.425 | 2 | −263218.97378 | −0.0770 0.8780 | −0.024 | 0.1132 |
| Our DFT code | r2scan | 500 | Se36Pb4Si12Ti4O1H2 | 54.425 | 2 | −263218.97791 | −0.0784 0.8763 | −0.029 | 0.1860 |
| Our DFT code | r2scan | 500 | Se36Pb4Si12Ti4O1H2 | 54.425 | 2 | −263218.98471 | −0.0974 0.8567 | −0.025 | 0.1402 |
| Our DFT code | r2scan | 500 | Se36Pb4Si12Ti4O1H2 | 54.425 | 2 | −263218.98536 | −0.1096 0.8439 | −0.021 | 0.1210 |
| Our DFT code | r2scan | 500 | Se36Pb4Si12Ti4O1H2 | 54.425 | 2 | −263219.06438 | −0.2001 0.7260 | 0.003 | 0.1464 |
| Our DFT code | r2scan | 500 | Se36Pb4Si12Ti4O1H2 | 54.425 | 2 | −263219.05327 | −0.0816 0.8611 | −0.019 | 0.1062 |
| Our DFT code | r2scan | 500 | Se36Pb4Si12Ti4O1H2 | 54.425 | 2 | −263219.02259 | −0.1541 0.7728 | −0.009 | 0.1055 |
| Our DFT code | r2scan | 500 | Se36Pb4Si12Ti4O1H2 | 54.425 | 2 | −263219.06906 | −0.1919 0.7362 | 0.001 | 0.1183 |
| Our DFT code | r2scan | 500 | Se36Pb4Si12Ti4O1H2 | 54.425 | 2 | −263219.05528 | −0.0750 0.8670 | −0.016 | 0.0965 |
| Our DFT code | r2scan | 500 | Se36Pb4Si12Ti4O1H2 | 54.425 | 2 | −263217.62011 | −0.1829 0.7777 | −0.000 | 0.2557 |
| Our DFT code | r2scan | 500 | Se36Pb4Si12Ti4O1H2 | 54.425 | 6 | −263217.53445 | −0.1151 0.8492 | 0.003 | 0.2800 |
| Our DFT code | r2scan | 500 | Se36Pb4Si12Ti4 | 57.341 | 6 | −262618.29575 | −0.1958 0.7507 | −0.028 | 0.0093 |
| Our DFT code | r2scan | 500 | Se36Pb4Si12Ti4 | 57.341 | 2 | −262618.27372 | −0.1959 0.7576 | −0.025 | 0.0247 |
| Our DFT code | r2scan | 500 | Se36Pb4Si12Ti4O1H2 | 54.425 | 6 | −263219.08880 | −0.1920 0.7274 | 0.001 | 0.1246 |
| Our DFT code | r2scan | 500 | Se36Pb4Si12Ti4O1H2 | 54.425 | 6 | −263217.64307 | −0.1840 0.7692 | −0.001 | 0.2529 |
